# Local structure and the atoms' vibrations: NaCr3Cl8O, polymorph S34

The nominal charges in NaCr3Cl8O are Na +1, Cr +3, Cl -1 and O -2.

Local structure and the atoms' vibrations of polymorph S34: near contacts, from the learned potential's harmonic phonons
| Pair | Contacts in the primitive cell | Mean length (Å) | Static variance (Å²) | Thermal σ² at 20 K (Å²) | At 300 K | Range of lengths (Å) | Range of σ² at 300 K |
| --- | --- | --- | --- | --- | --- | --- | --- |
| Na–O | 2 | 2.198 | 0.0000 | 0.0046 | 0.0074 | 2.198 to 2.198 | 0.0074 to 0.0074 |
| Cl–O from 2.80 Å | 2 | 2.799 | 0.0000 | 0.0037 | 0.0057 | 2.799 to 2.799 | 0.0057 to 0.0057 |
| Cl–O from 3.06 Å | 12 | 3.122 | 0.0014 | 0.0052 | 0.0113 | 3.063 to 3.170 | 0.0109 to 0.0119 |
| Cr–O | 4 | 1.843 | 0.0000 | 0.0022 | 0.0026 | 1.839 to 1.847 | 0.0026 to 0.0026 |
| Na–Cl | 14 | 3.050 | 0.0542 | 0.0178 | 0.1523 | 2.726 to 3.373 | 0.0127 to 0.3214 |
| Cr–Cl | 32 | 2.366 | 0.0011 | 0.0027 | 0.0047 | 2.319 to 2.454 | 0.0039 to 0.0062 |

The atoms' vibrations in S34, where β is the reduced partition function ratio for a nominal isotope one unit heavier than the element's mean mass
| Element | Kinetic energy at 300 K (meV) | Mean force constant (N/m) | 1000 ln β per mass unit at 300 K | At 600 K |
| --- | --- | --- | --- | --- |
| O | 54.85 | 230 | 36.57 | 9.98 |
| Na | 40.68 | 36 | 3.07 | 0.78 |
| Cl | 42.30 | 102 | 3.74 | 0.96 |
| Cr | 44.73 | 259 | 4.34 | 1.13 |

Limits and warnings
The motion is harmonic, so the peaks are symmetric. These values have no error bar of their own. In a shaken cell the potential's harmonic forces are 0.95 times r²SCAN+rVV10's (with one collinear order of the spins, and U = 2.20 eV on Cr, from the calculation of U), and σ² goes as the inverse square root of that ratio when cold and as its inverse when hot.
The potential has no spins, so magnetic order, its heat capacity and its coupling to the lattice are left out.
In S34 55% of the rms force at 300 K isn't harmonic, so its values at that temperature and above are rough.
For Na in S34 65% of the rms force isn't harmonic at 100 K, so that element's motion is rough from there.
No separate long-range electric term is added to the phonons, so the splitting of longitudinal from transverse optical modes is missing at Γ and rough near it.
A shell ends at the widest gap in its distances that begins within 1.35 times the shortest. For loose contacts a small change of structure can move that end far, so their counts and means can't be compared between polymorphs. The Cl–O contacts stop at 3.170 Å, and the next is at 3.860 Å.

Wall time and hardware
The phonons, the pair distributions and the neutron spectra together, in the learned potential, for S34 (26 atoms in the cell): 13 s on one H100 and 20 CPU cores, both shared with up to five other calculations.
